# Tests for magnetic moments: Zn5Fe5Co5Br24O3

The nominal charges in Zn5Fe5Co5Br24O3 are Zn +2, Fe +2, Co +2, Br -1 and O -2.

Our DFT code, spin-polarised r²SCAN+U with U in eV of Co 3.98, Fe 3.51, polymorph F2 (state F2-983), seeded moments: free atoms (some lines and columns)
Crystal: 42 atoms, lattice volume = 997.150 Å³
Starting moments: Σ|m| = 36.51 μB on 21 of 42 sites
SCF iter   1: F=-131596.214421 eV  dr2=2.07e3  M=6.959 μB ∫|m|=8.530 μB
SCF iter   2: F=-133212.980358 eV  dr2=2.84e2  M=35.000 μB ∫|m|=35.422 μB
SCF iter  12: F=-133365.354399 eV  dr2=1.15e2  M=33.000 μB ∫|m|=33.537 μB
SCF iter  22: F=-133469.445861 eV  dr2=4.39e-7  M=33.000 μB ∫|m|=33.639 μB
SCF converged after 22 iterations
Magnetization: 33.0000 μB (222.0000 up, 189.0000 down)
Absolute magnetization: 33.7719 μB (∫|ρ↑−ρ↓|, with the PAW one-centre terms)
E sigma→0 (E₀):  -133469.445861 eV

Our DFT code, spin-polarised r²SCAN+U with U in eV of Co 3.98, Fe 3.51, polymorph F2 (state F2-983), seeded moments: nominal charges (some lines and columns)
Crystal: 42 atoms, lattice volume = 997.150 Å³
Starting moments: Σ|m| = 34.76 μB on 21 of 42 sites
SCF iter   1: dr2=1.98e3  M=9.302 μB ∫|m|=10.896 μB
SCF iter   2: dr2=6.12e1  M=35.000 μB ∫|m|=35.077 μB
SCF iter  10: F=-133470.425711 eV  dr2=4.10e-2  M=35.000 μB ∫|m|=35.303 μB
SCF iter  19: F=-133470.619384 eV  dr2=7.62e-8  M=35.000 μB ∫|m|=35.288 μB
SCF converged after 19 iterations
Magnetization: 35.0000 μB (223.0000 up, 188.0000 down)
Absolute magnetization: 35.2673 μB (∫|ρ↑−ρ↓|, with the PAW one-centre terms)
E sigma→0 (E₀):  -133470.619384 eV

Our DFT code, spin-polarised r²SCAN+U with U in eV of Co 3.98, Fe 3.51, polymorph F2 (state F2-983), seeded moments: last state (some lines and columns)
Crystal: 42 atoms, lattice volume = 997.150 Å³
Starting moments: Σ|m| = 32.22 μB on 10 of 42 sites
SCF iter   1: dr2=2.16e3  M=7.548 μB ∫|m|=9.879 μB
SCF iter   2: dr2=7.48e1  M=35.000 μB ∫|m|=35.129 μB
SCF iter   8: dr2=2.65e-2  M=35.000 μB ∫|m|=35.278 μB
SCF iter  14: F=-133470.619219 eV  dr2=2.86e-5  M=35.000 μB ∫|m|=35.288 μB
SCF converged after 14 iterations
Magnetization: 35.0000 μB (223.0000 up, 188.0000 down)
Absolute magnetization: 35.2671 μB (∫|ρ↑−ρ↓|, with the PAW one-centre terms)
E sigma→0 (E₀):  -133470.619219 eV

Our DFT code, spin-polarised r²SCAN+U with U in eV of Co 3.9, Fe 3.45, polymorph F3 (state F3-1), seeded moments: free atoms (some lines and columns)
Crystal: 42 atoms, lattice volume = 990.551 Å³
Starting moments: Σ|m| = 36.89 μB on 23 of 42 sites
SCF iter   1: F=-131336.954450 eV  dr2=2.33e3  M=8.044 μB ∫|m|=10.633 μB
SCF iter   2: F=-133305.747118 eV  dr2=1.91e2  M=35.500 μB ∫|m|=35.758 μB
SCF iter  44: F=-133470.955835 eV  dr2=9.35e-2  M=35.000 μB ∫|m|=35.308 μB
SCF iter  87: F=-133471.179174 eV  dr2=4.77e-6  M=35.000 μB ∫|m|=35.308 μB
SCF converged after 87 iterations
Magnetization: 35.0000 μB (223.0000 up, 188.0000 down)
Absolute magnetization: 35.2866 μB (∫|ρ↑−ρ↓|, with the PAW one-centre terms)
E sigma→0 (E₀):  -133471.179174 eV

Our DFT code, spin-polarised r²SCAN+U with U in eV of Co 3.9, Fe 3.45, polymorph F3 (state F3-1), seeded moments: nominal charges (some lines and columns)
Crystal: 42 atoms, lattice volume = 990.551 Å³
Starting moments: Σ|m| = 35.14 μB on 23 of 42 sites
SCF iter   1: dr2=2.23e3  M=8.492 μB ∫|m|=11.757 μB
SCF iter   2: dr2=7.91e1  M=35.500 μB ∫|m|=35.567 μB
SCF iter  10: F=-133470.927455 eV  dr2=4.46e-2  M=35.000 μB ∫|m|=35.320 μB
SCF iter  18: F=-133471.200401 eV  dr2=1.95e-7  M=35.000 μB ∫|m|=35.307 μB
SCF converged after 18 iterations
Magnetization: 35.0000 μB (223.0000 up, 188.0000 down)
Absolute magnetization: 35.2853 μB (∫|ρ↑−ρ↓|, with the PAW one-centre terms)
E sigma→0 (E₀):  -133471.200401 eV

Our DFT code, spin-polarised r²SCAN+U with U in eV of Co 3.9, Fe 3.45, polymorph F3 (state F3-1), seeded moments: last state (some lines and columns)
Crystal: 42 atoms, lattice volume = 990.551 Å³
Starting moments: Σ|m| = 32.19 μB on 10 of 42 sites
SCF iter   1: dr2=2.28e3  M=6.591 μB ∫|m|=9.824 μB
SCF iter   2: dr2=8.20e1  M=35.064 μB ∫|m|=35.212 μB
SCF iter   9: dr2=2.73e-1  M=35.000 μB ∫|m|=35.310 μB
SCF iter  17: F=-133471.203386 eV  dr2=2.40e-5  M=35.000 μB ∫|m|=35.307 μB
SCF converged after 17 iterations
Magnetization: 35.0000 μB (223.0000 up, 188.0000 down)
Absolute magnetization: 35.2855 μB (∫|ρ↑−ρ↓|, with the PAW one-centre terms)
E sigma→0 (E₀):  -133471.203386 eV

Our DFT code, spin-polarised r²SCAN+U with U in eV of Co 3.98, Fe 3.68, polymorph S470, seeded moments: free atoms (some lines and columns)
Crystal: 42 atoms, lattice volume = 1015.533 Å³
Starting moments: Σ|m| = 37.51 μB on 28 of 42 sites
SCF iter   1: F=-132282.542057 eV  dr2=1.37e3  M=8.761 μB ∫|m|=10.575 μB
SCF iter   2: F=-133359.563852 eV  dr2=1.35e2  M=35.426 μB ∫|m|=35.655 μB
SCF iter  29: F=-133470.180578 eV  dr2=1.09e0  M=35.000 μB ∫|m|=35.313 μB
SCF iter  56: F=-133471.057247 eV  dr2=2.45e-6  M=35.000 μB ∫|m|=35.279 μB
SCF converged after 56 iterations
Magnetization: 35.0000 μB (223.0000 up, 188.0000 down)
Absolute magnetization: 35.2581 μB (∫|ρ↑−ρ↓|, with the PAW one-centre terms)
E sigma→0 (E₀):  -133471.057247 eV

Our DFT code, spin-polarised r²SCAN+U with U in eV of Co 3.98, Fe 3.68, polymorph S470, seeded moments: nominal charges (some lines and columns)
Crystal: 42 atoms, lattice volume = 1015.533 Å³
Starting moments: Σ|m| = 35.76 μB on 28 of 42 sites
SCF iter   1: dr2=1.26e3  M=10.970 μB ∫|m|=13.364 μB
SCF iter   2: dr2=6.55e1  M=35.500 μB ∫|m|=35.564 μB
SCF iter  10: F=-133470.801244 eV  dr2=4.65e-2  M=35.000 μB ∫|m|=35.296 μB
SCF iter  19: F=-133471.057273 eV  dr2=1.18e-7  M=35.000 μB ∫|m|=35.278 μB
SCF converged after 19 iterations
Magnetization: 35.0000 μB (223.0000 up, 188.0000 down)
Absolute magnetization: 35.2577 μB (∫|ρ↑−ρ↓|, with the PAW one-centre terms)
E sigma→0 (E₀):  -133471.057273 eV

Our DFT code, spin-polarised r²SCAN+U with U in eV of Co 3.98, Fe 3.68, polymorph S470, seeded moments: last state (some lines and columns)
Crystal: 42 atoms, lattice volume = 1015.533 Å³
Starting moments: Σ|m| = 32.22 μB on 10 of 42 sites
SCF iter   1: dr2=1.31e3  M=9.325 μB ∫|m|=11.822 μB
SCF iter   2: dr2=6.79e1  M=35.124 μB ∫|m|=35.248 μB
SCF iter   9: dr2=2.70e-1  M=35.000 μB ∫|m|=35.282 μB
SCF iter  17: F=-133471.057265 eV  dr2=1.94e-5  M=35.000 μB ∫|m|=35.278 μB
SCF converged after 17 iterations
Magnetization: 35.0000 μB (223.0000 up, 188.0000 down)
Absolute magnetization: 35.2577 μB (∫|ρ↑−ρ↓|, with the PAW one-centre terms)
E sigma→0 (E₀):  -133471.057265 eV

Our DFT code, spin-polarised r²SCAN+U with U in eV of Co 3.97, Fe 3.68, polymorph S510 (state S502), seeded moments: free atoms (some lines and columns)
Crystal: 42 atoms, lattice volume = 1005.379 Å³
Starting moments: Σ|m| = 37.61 μB on 29 of 42 sites
SCF iter   1: F=-132310.963167 eV  dr2=1.34e3  M=8.892 μB ∫|m|=10.032 μB
SCF iter   2: F=-133309.485123 eV  dr2=1.86e2  M=35.500 μB ∫|m|=35.771 μB
SCF iter  30: F=-133470.780936 eV  dr2=1.63e-1  M=35.000 μB ∫|m|=35.311 μB
SCF iter  58: F=-133471.022591 eV  dr2=4.77e-6  M=35.000 μB ∫|m|=35.284 μB
SCF converged after 58 iterations
Magnetization: 35.0000 μB (223.0000 up, 188.0000 down)
Absolute magnetization: 35.2629 μB (∫|ρ↑−ρ↓|, with the PAW one-centre terms)
E sigma→0 (E₀):  -133471.022591 eV

Our DFT code, spin-polarised r²SCAN+U with U in eV of Co 3.97, Fe 3.68, polymorph S510 (state S502), seeded moments: nominal charges (some lines and columns)
Crystal: 42 atoms, lattice volume = 1005.379 Å³
Starting moments: Σ|m| = 35.86 μB on 29 of 42 sites
SCF iter   1: dr2=1.20e3  M=10.382 μB ∫|m|=11.982 μB
SCF iter   2: dr2=6.50e1  M=35.500 μB ∫|m|=35.565 μB
SCF iter  11: F=-133470.002681 eV  dr2=3.97e-3  M=35.000 μB ∫|m|=35.235 μB
SCF iter  20: F=-133471.031554 eV  dr2=2.74e-7  M=35.000 μB ∫|m|=35.280 μB
SCF converged after 20 iterations
Magnetization: 35.0000 μB (223.0000 up, 188.0000 down)
Absolute magnetization: 35.2594 μB (∫|ρ↑−ρ↓|, with the PAW one-centre terms)
E sigma→0 (E₀):  -133471.031554 eV

Our DFT code, spin-polarised r²SCAN+U with U in eV of Co 3.97, Fe 3.68, polymorph S510 (state S502), seeded moments: last state (some lines and columns)
Crystal: 42 atoms, lattice volume = 1005.379 Å³
Starting moments: Σ|m| = 32.22 μB on 10 of 42 sites
SCF iter   1: dr2=1.25e3  M=9.173 μB ∫|m|=11.030 μB
SCF iter   2: dr2=7.13e1  M=35.500 μB ∫|m|=35.573 μB
SCF iter   8: dr2=2.55e-2  M=35.000 μB ∫|m|=35.272 μB
SCF iter  15: F=-133471.031556 eV  dr2=5.60e-6  M=35.000 μB ∫|m|=35.280 μB
SCF converged after 15 iterations
Magnetization: 35.0000 μB (223.0000 up, 188.0000 down)
Absolute magnetization: 35.2593 μB (∫|ρ↑−ρ↓|, with the PAW one-centre terms)
E sigma→0 (E₀):  -133471.031556 eV

Our DFT code, spin-polarised r²SCAN+U with U in eV of Co 3.89, Fe 3.39, polymorph S513, seeded moments: free atoms (some lines and columns)
Crystal: 42 atoms, lattice volume = 1001.220 Å³
Starting moments: Σ|m| = 37.64 μB on 29 of 42 sites
SCF iter   1: F=-132312.198550 eV  dr2=1.34e3  M=9.994 μB ∫|m|=10.908 μB
SCF iter   2: F=-133264.135884 eV  dr2=2.39e2  M=35.000 μB ∫|m|=35.122 μB
SCF iter  32: F=-133471.011344 eV  dr2=1.88e-1  M=35.000 μB ∫|m|=35.309 μB
SCF iter  63: F=-133471.197677 eV  dr2=1.23e-5  M=35.000 μB ∫|m|=35.292 μB
SCF converged after 63 iterations
Magnetization: 35.0000 μB (223.0000 up, 188.0000 down)
Absolute magnetization: 35.2706 μB (∫|ρ↑−ρ↓|, with the PAW one-centre terms)
E sigma→0 (E₀):  -133471.197677 eV

Our DFT code, spin-polarised r²SCAN+U with U in eV of Co 3.89, Fe 3.39, polymorph S513, seeded moments: nominal charges (some lines and columns)
Crystal: 42 atoms, lattice volume = 1001.220 Å³
Starting moments: Σ|m| = 35.89 μB on 29 of 42 sites
SCF iter   1: dr2=1.23e3  M=10.230 μB ∫|m|=11.414 μB
SCF iter   2: dr2=7.11e1  M=35.500 μB ∫|m|=35.580 μB
SCF iter  11: F=-133470.084062 eV  dr2=4.98e-3  M=35.000 μB ∫|m|=35.237 μB
SCF iter  20: F=-133471.224570 eV  dr2=6.52e-7  M=35.000 μB ∫|m|=35.290 μB
SCF converged after 20 iterations
Magnetization: 35.0000 μB (223.0000 up, 188.0000 down)
Absolute magnetization: 35.2691 μB (∫|ρ↑−ρ↓|, with the PAW one-centre terms)
E sigma→0 (E₀):  -133471.224570 eV

Our DFT code, spin-polarised r²SCAN+U with U in eV of Co 3.89, Fe 3.39, polymorph S513, seeded moments: last state (some lines and columns)
Crystal: 42 atoms, lattice volume = 1001.220 Å³
Starting moments: Σ|m| = 32.21 μB on 10 of 42 sites
SCF iter   1: dr2=1.26e3  M=7.923 μB ∫|m|=10.381 μB
SCF iter   2: dr2=7.62e1  M=35.500 μB ∫|m|=35.585 μB
SCF iter   9: dr2=1.50e-1  M=35.000 μB ∫|m|=35.289 μB
SCF iter  16: F=-133471.224567 eV  dr2=3.59e-5  M=35.000 μB ∫|m|=35.290 μB
SCF converged after 16 iterations
Magnetization: 35.0000 μB (223.0000 up, 188.0000 down)
Absolute magnetization: 35.2691 μB (∫|ρ↑−ρ↓|, with the PAW one-centre terms)
E sigma→0 (E₀):  -133471.224567 eV

Our DFT code, spin-polarised r²SCAN+U with U in eV of Co 3.93, Fe 3.54, polymorph S526, seeded moments: free atoms (some lines and columns)
Crystal: 42 atoms, lattice volume = 998.104 Å³
Starting moments: Σ|m| = 36.43 μB on 19 of 42 sites
SCF iter   1: F=-131121.053912 eV  dr2=2.55e3  M=6.619 μB ∫|m|=9.153 μB
SCF iter   2: F=-133346.395227 eV  dr2=1.50e2  M=35.000 μB ∫|m|=35.277 μB
SCF iter  32: F=-133470.276952 eV  dr2=4.47e-1  M=35.000 μB ∫|m|=35.306 μB
SCF iter  63: F=-133470.725613 eV  dr2=4.35e-6  M=35.000 μB ∫|m|=35.294 μB
SCF converged after 63 iterations
Magnetization: 35.0000 μB (223.0000 up, 188.0000 down)
Absolute magnetization: 35.2734 μB (∫|ρ↑−ρ↓|, with the PAW one-centre terms)
E sigma→0 (E₀):  -133470.725613 eV

Our DFT code, spin-polarised r²SCAN+U with U in eV of Co 3.93, Fe 3.54, polymorph S526, seeded moments: nominal charges (some lines and columns)
Crystal: 42 atoms, lattice volume = 998.104 Å³
Starting moments: Σ|m| = 34.68 μB on 19 of 42 sites
SCF iter   1: dr2=2.30e3  M=8.050 μB ∫|m|=10.787 μB
SCF iter   2: dr2=7.11e1  M=35.500 μB ∫|m|=35.566 μB
SCF iter  10: F=-133470.422593 eV  dr2=9.82e-2  M=35.000 μB ∫|m|=35.301 μB
SCF iter  18: F=-133470.732167 eV  dr2=1.67e-7  M=35.000 μB ∫|m|=35.292 μB
SCF converged after 18 iterations
Magnetization: 35.0000 μB (223.0000 up, 188.0000 down)
Absolute magnetization: 35.2712 μB (∫|ρ↑−ρ↓|, with the PAW one-centre terms)
E sigma→0 (E₀):  -133470.732167 eV

Our DFT code, spin-polarised r²SCAN+U with U in eV of Co 3.93, Fe 3.54, polymorph S526, seeded moments: last state (some lines and columns)
Crystal: 42 atoms, lattice volume = 998.104 Å³
Starting moments: Σ|m| = 32.44 μB on 12 of 42 sites
SCF iter   1: dr2=2.51e3  M=6.210 μB ∫|m|=9.684 μB
SCF iter   2: dr2=7.82e1  M=35.000 μB ∫|m|=35.099 μB
SCF iter   8: dr2=2.03e-2  M=35.000 μB ∫|m|=35.287 μB
SCF iter  15: F=-133470.732112 eV  dr2=1.06e-5  M=35.000 μB ∫|m|=35.292 μB
SCF converged after 15 iterations
Magnetization: 35.0000 μB (223.0000 up, 188.0000 down)
Absolute magnetization: 35.2709 μB (∫|ρ↑−ρ↓|, with the PAW one-centre terms)
E sigma→0 (E₀):  -133470.732112 eV

Our DFT code, spin-polarised r²SCAN+U with U in eV of Co 3.89, Fe 3.56, polymorph S533, seeded moments: free atoms (some lines and columns)
Crystal: 42 atoms, lattice volume = 997.943 Å³
Starting moments: Σ|m| = 37.12 μB on 25 of 42 sites
SCF iter   1: F=-131806.678636 eV  dr2=1.86e3  M=6.829 μB ∫|m|=9.001 μB
SCF iter   2: F=-133314.378442 eV  dr2=1.83e2  M=35.070 μB ∫|m|=35.374 μB
SCF iter  30: F=-133470.555217 eV  dr2=3.68e-1  M=35.000 μB ∫|m|=35.286 μB
SCF iter  59: F=-133470.973191 eV  dr2=4.41e-6  M=35.000 μB ∫|m|=35.298 μB
SCF converged after 59 iterations
Magnetization: 35.0000 μB (223.0000 up, 188.0000 down)
Absolute magnetization: 35.2776 μB (∫|ρ↑−ρ↓|, with the PAW one-centre terms)
E sigma→0 (E₀):  -133470.973191 eV

Our DFT code, spin-polarised r²SCAN+U with U in eV of Co 3.89, Fe 3.56, polymorph S533, seeded moments: nominal charges (some lines and columns)
Crystal: 42 atoms, lattice volume = 997.943 Å³
Starting moments: Σ|m| = 35.37 μB on 25 of 42 sites
SCF iter   1: dr2=1.76e3  M=8.187 μB ∫|m|=10.747 μB
SCF iter   2: dr2=7.43e1  M=35.500 μB ∫|m|=35.553 μB
SCF iter  10: F=-133470.622247 eV  dr2=8.60e-2  M=35.000 μB ∫|m|=35.318 μB
SCF iter  18: F=-133470.981548 eV  dr2=1.24e-7  M=35.000 μB ∫|m|=35.298 μB
SCF converged after 18 iterations
Magnetization: 35.0000 μB (223.0000 up, 188.0000 down)
Absolute magnetization: 35.2777 μB (∫|ρ↑−ρ↓|, with the PAW one-centre terms)
E sigma→0 (E₀):  -133470.981548 eV

Our DFT code, spin-polarised r²SCAN+U with U in eV of Co 3.89, Fe 3.56, polymorph S533, seeded moments: last state (some lines and columns)
Crystal: 42 atoms, lattice volume = 997.943 Å³
Starting moments: Σ|m| = 32.13 μB on 10 of 42 sites
SCF iter   1: dr2=1.82e3  M=6.079 μB ∫|m|=10.241 μB
SCF iter   2: dr2=8.22e1  M=35.417 μB ∫|m|=35.507 μB
SCF iter   8: dr2=1.81e-2  M=35.000 μB ∫|m|=35.291 μB
SCF iter  15: F=-133470.981530 eV  dr2=5.41e-6  M=35.000 μB ∫|m|=35.298 μB
SCF converged after 15 iterations
Magnetization: 35.0000 μB (223.0000 up, 188.0000 down)
Absolute magnetization: 35.2776 μB (∫|ρ↑−ρ↓|, with the PAW one-centre terms)
E sigma→0 (E₀):  -133470.981530 eV

Our DFT code, spin-polarised r²SCAN+U with U in eV of Co 4.1, Fe 3.93, polymorph S651 (state S733), seeded moments: free atoms (some lines and columns)
Crystal: 42 atoms, lattice volume = 1034.097 Å³
Starting moments: Σ|m| = 37.22 μB on 23 of 42 sites
SCF iter   1: F=-132390.571458 eV  dr2=1.24e3  M=14.120 μB ∫|m|=14.933 μB
SCF iter   2: F=-133343.853342 eV  dr2=1.48e2  M=35.000 μB ∫|m|=35.065 μB
SCF iter  27: F=-133470.520485 eV  dr2=6.23e-4  M=35.000 μB ∫|m|=35.254 μB
SCF iter  52: F=-133470.538496 eV  dr2=3.95e-6  M=35.000 μB ∫|m|=35.254 μB
SCF converged after 52 iterations
Magnetization: 35.0000 μB (223.0000 up, 188.0000 down)
Absolute magnetization: 35.2378 μB (∫|ρ↑−ρ↓|, with the PAW one-centre terms)
E sigma→0 (E₀):  -133470.538496 eV

Our DFT code, spin-polarised r²SCAN+U with U in eV of Co 4.1, Fe 3.93, polymorph S651 (state S733), seeded moments: nominal charges (some lines and columns)
Crystal: 42 atoms, lattice volume = 1034.097 Å³
Starting moments: Σ|m| = 35.47 μB on 23 of 42 sites
SCF iter   1: dr2=1.02e3  M=17.721 μB ∫|m|=18.158 μB
SCF iter   2: dr2=5.16e1  M=35.000 μB ∫|m|=35.081 μB
SCF iter   9: dr2=2.76e-3  M=35.000 μB ∫|m|=35.235 μB
SCF iter  16: F=-133470.578135 eV  dr2=1.30e-6  M=35.000 μB ∫|m|=35.256 μB
SCF converged after 16 iterations
Magnetization: 35.0000 μB (223.0000 up, 188.0000 down)
Absolute magnetization: 35.2399 μB (∫|ρ↑−ρ↓|, with the PAW one-centre terms)
E sigma→0 (E₀):  -133470.578135 eV

Our DFT code, spin-polarised r²SCAN+U with U in eV of Co 4.1, Fe 3.93, polymorph S651 (state S733), seeded moments: last state (some lines and columns)
Crystal: 42 atoms, lattice volume = 1034.097 Å³
Starting moments: Σ|m| = 32.72 μB on 13 of 42 sites
SCF iter   1: dr2=1.07e3  M=16.167 μB ∫|m|=16.689 μB
SCF iter   2: dr2=4.91e1  M=35.000 μB ∫|m|=35.067 μB
SCF iter   8: dr2=2.65e-2  M=35.000 μB ∫|m|=35.253 μB
SCF iter  14: F=-133470.551201 eV  dr2=1.44e-5  M=35.000 μB ∫|m|=35.253 μB
SCF converged after 14 iterations
Magnetization: 35.0000 μB (223.0000 up, 188.0000 down)
Absolute magnetization: 35.2373 μB (∫|ρ↑−ρ↓|, with the PAW one-centre terms)
E sigma→0 (E₀):  -133470.551201 eV
